# A search under pressure: KGdAl8O14

DFT here is VASP in r²SCAN+rVV10.

S16 at 5 GPa, as DFT relaxed it:
Cm; a 5.386, b 15.429, c 6.051, α 90.0, β 116.0, γ 90.0
K 2a 0.363 0.000 0.734
Gd 2a 0.679 0.000 0.298
Al 4b 0.490 0.187 0.999
Al 4b 0.491 0.250 0.496
Al 4b 0.865 0.114 0.746
Al 4b 0.129 0.114 0.263
O 4b 0.623 0.258 0.257
O 4b 0.360 0.257 0.739
O 4b 0.496 0.130 0.494
O 4b 0.983 0.130 0.494
O 4b 0.752 0.118 0.005
O 4b 0.235 0.117 0.004
O 2a 0.844 0.000 0.695
O 2a 0.107 0.000 0.280
K has 11 O at 2.47–2.78 Å; Gd has 4 O at 2.16–2.54 Å; Al has 4 or 6 O at 1.75–1.99 Å.

VASP's OSZICAR for S16 at 5 GPa, and the stress from its OUTCAR, to which the script adds a correction for the finite basis (the Pulay stress):
       N       E                     dE             d eps       ncg     rms          rms(c)
DAV:   1     0.229651529402E+04    0.22965E+04   -0.63330E+04 11793   0.191E+03
DAV:   2     0.138293107467E+03   -0.21582E+04   -0.19727E+04 15760   0.877E+02
DAV:   3    -0.283269101160E+03   -0.42156E+03   -0.39743E+03 16718   0.334E+02
DAV:   4    -0.317757542348E+03   -0.34488E+02   -0.33854E+02 18328   0.106E+02
DAV:   5    -0.319484638559E+03   -0.17271E+01   -0.17140E+01 19560   0.278E+01
DAV:   6    -0.319576119141E+03   -0.91481E-01   -0.91270E-01 21416   0.539E+00    0.629E+01
DAV:   7    -0.266281023799E+03    0.53295E+02   -0.20496E+01 18296   0.250E+01    0.423E+01
DAV:   8    -0.262116435038E+03    0.41646E+01   -0.13818E+01 19808   0.277E+01    0.402E+01
DAV:   9    -0.261650317993E+03    0.46612E+00   -0.36281E+00 20576   0.148E+01    0.567E+01
DAV:  10    -0.261588826757E+03    0.61491E-01   -0.70751E-01 20328   0.993E+00    0.953E+01
DAV:  11    -0.261603850944E+03   -0.15024E-01   -0.25915E+00 16968   0.716E+00    0.177E+01
DAV:  12    -0.261552961258E+03    0.50890E-01   -0.56046E-01 19008   0.117E+01    0.139E+01
DAV:  13    -0.261567572885E+03   -0.14612E-01   -0.12638E-01 16824   0.223E+00    0.132E+01
DAV:  14    -0.261568448339E+03   -0.87545E-03   -0.89473E-03 22720   0.696E-01    0.871E+00
DAV:  15    -0.261568912620E+03   -0.46428E-03   -0.17352E-03 20608   0.464E-01    0.486E+00
DAV:  16    -0.261570166016E+03   -0.12534E-02   -0.15778E-03 19424   0.496E-01    0.646E-01
DAV:  17    -0.261570519108E+03   -0.35309E-03   -0.14953E-03 18664   0.321E-01    0.144E+00
DAV:  18    -0.261570551463E+03   -0.32356E-04   -0.24502E-04 21408   0.134E-01    0.800E-01
DAV:  19    -0.261570545404E+03    0.60588E-05   -0.53281E-05 17888   0.105E-01
   1 F= -.26157055E+03 E0= -.26157055E+03  d E =-.215790E-19  mag=     7.0000
  in kB      47.25145    47.27873    47.05237     0.00000     0.00000    -0.03844
  external pressure =       47.19 kB  Pullay stress =        0.00 kB

P1 at 5 GPa, as DFT relaxed it:
P1; a 5.509, b 5.970, c 7.365, α 86.9, β 77.4, γ 76.3
K 0.658 0.974 0.683
Gd 0.908 0.341 0.821
Al 0.218 0.057 0.461
Al 0.301 0.275 0.052
Al 0.368 0.530 0.397
Al 0.134 0.795 0.113
Al 0.859 0.552 0.404
Al 0.259 0.677 0.757
Al 0.639 0.786 0.102
Al 0.755 0.167 0.258
O 0.322 0.839 0.291
O 0.449 0.217 0.420
O 0.179 0.497 0.219
O 0.060 0.119 0.077
O 0.060 0.586 0.572
O 0.822 0.847 0.286
O 0.439 0.727 0.944
O 0.683 0.487 0.217
O 0.918 0.233 0.445
O 0.152 0.985 0.695
O 0.606 0.111 0.054
O 0.309 0.366 0.824
O 0.541 0.614 0.562
O 0.954 0.709 0.945
K has 11 O at 2.62–2.95 Å; Gd has 6 O at 2.25–2.68 Å; Al has 4 or 6 O at 1.73–2.08 Å.

VASP's OSZICAR for P1 at 5 GPa, and the stress from its OUTCAR, to which the script adds a correction for the finite basis (the Pulay stress):
       N       E                     dE             d eps       ncg     rms          rms(c)
DAV:   1     0.227972523699E+04    0.22797E+04   -0.63288E+04 12101   0.190E+03
DAV:   2     0.133876122287E+03   -0.21458E+04   -0.19606E+04 16292   0.867E+02
DAV:   3    -0.283253635301E+03   -0.41713E+03   -0.39404E+03 17345   0.332E+02
DAV:   4    -0.316997924885E+03   -0.33744E+02   -0.33098E+02 18992   0.105E+02
DAV:   5    -0.318748888640E+03   -0.17510E+01   -0.17370E+01 20280   0.277E+01
DAV:   6    -0.318837290975E+03   -0.88402E-01   -0.88182E-01 22288   0.533E+00    0.616E+01
DAV:   7    -0.265720783611E+03    0.53117E+02   -0.20632E+01 18240   0.242E+01    0.394E+01
DAV:   8    -0.261571279478E+03    0.41495E+01   -0.14727E+01 20768   0.267E+01    0.387E+01
DAV:   9    -0.261331818896E+03    0.23946E+00   -0.25955E+00 21072   0.131E+01    0.578E+01
DAV:  10    -0.261155385154E+03    0.17643E+00   -0.79104E-01 21648   0.104E+01    0.915E+01
DAV:  11    -0.261188641104E+03   -0.33256E-01   -0.12340E+00 18920   0.561E+00    0.271E+01
DAV:  12    -0.261214734342E+03   -0.26093E-01   -0.48383E-01 17896   0.108E+01    0.216E+01
DAV:  13    -0.261237869253E+03   -0.23135E-01   -0.12302E-01 18128   0.245E+00    0.260E+01
DAV:  14    -0.261235194234E+03    0.26750E-02   -0.14005E-02 22320   0.150E+00    0.167E+01
DAV:  15    -0.261235746407E+03   -0.55217E-03   -0.50530E-03 20800   0.553E-01    0.114E+01
DAV:  16    -0.261237269875E+03   -0.15235E-02   -0.49652E-03 20336   0.101E+00    0.930E-01
DAV:  17    -0.261237577612E+03   -0.30774E-03   -0.21244E-03 19120   0.377E-01    0.576E-01
DAV:  18    -0.261237696401E+03   -0.11879E-03   -0.36091E-04 23064   0.154E-01    0.362E-01
DAV:  19    -0.261237750108E+03   -0.53708E-04   -0.84452E-05 18688   0.595E-02    0.162E-01
DAV:  20    -0.261237764501E+03   -0.14393E-04   -0.15406E-05 13120   0.354E-02    0.344E-01
DAV:  21    -0.261237765887E+03   -0.13860E-05   -0.47328E-06  9168   0.341E-02
   1 F= -.26123777E+03 E0= -.26123777E+03  d E =-.583369E-24  mag=     7.0000
  in kB      47.26256    47.31390    47.30557     0.03723    -0.06557     0.02809
  external pressure =       47.29 kB  Pullay stress =        0.00 kB

S209 at 5 GPa, as DFT relaxed it:
P21; a 8.761, b 5.084, c 10.502, α 90.0, β 107.5, γ 90.0
K 2a 0.500 0.487 0.602
Gd 2a 0.500 0.978 0.883
Al 2a 0.115 0.924 0.331
Al 2a 0.884 0.923 0.523
Al 2a 0.726 0.990 0.205
Al 2a 0.280 0.996 0.588
Al 2a 0.883 0.421 0.170
Al 2a 0.279 0.499 0.303
Al 2a 0.885 0.921 0.022
Al 2a 0.275 0.992 0.092
O 2a 0.500 0.009 0.128
O 2a 0.950 0.057 0.195
O 2a 0.041 0.061 0.468
O 2a 0.754 0.821 0.355
O 2a 0.744 0.328 0.265
O 2a 0.256 0.224 0.405
O 2a 0.257 0.723 0.471
O 2a 0.040 0.560 0.300
O 2a 0.730 0.215 0.021
O 2a 0.730 0.715 0.092
O 2a 0.501 0.000 0.663
O 2a 0.049 0.055 0.972
O 2a 0.747 0.830 0.857
O 2a 0.759 0.323 0.774
K has 10 O at 2.47–2.83 Å; Gd has 8 O at 2.31–2.70 Å; Al has 5 or 6 O at 1.74–2.16 Å.

VASP's OSZICAR for S209 at 5 GPa, and the stress from its OUTCAR, to which the script adds a correction for the finite basis (the Pulay stress):
       N       E                     dE             d eps       ncg     rms          rms(c)
DAV:   1     0.494339547598E+04    0.49434E+04   -0.12188E+05 11520   0.195E+03
DAV:   2     0.393613094075E+03   -0.45498E+04   -0.41977E+04 14800   0.903E+02
DAV:   3    -0.540299938139E+03   -0.93391E+03   -0.86381E+03 16504   0.355E+02
DAV:   4    -0.633181713852E+03   -0.92882E+02   -0.90762E+02 18048   0.119E+02
DAV:   5    -0.638305868168E+03   -0.51242E+01   -0.50693E+01 20000   0.335E+01
DAV:   6    -0.638566063620E+03   -0.26020E+00   -0.25887E+00 19400   0.696E+00    0.925E+01
DAV:   7    -0.531588907137E+03    0.10698E+03   -0.42634E+01 18248   0.260E+01    0.594E+01
DAV:   8    -0.523071718155E+03    0.85172E+01   -0.31269E+01 19552   0.281E+01    0.564E+01
DAV:   9    -0.522567362438E+03    0.50436E+00   -0.58413E+00 20192   0.135E+01    0.843E+01
DAV:  10    -0.522366316756E+03    0.20105E+00   -0.12885E+00 20560   0.931E+00    0.138E+02
DAV:  11    -0.521732631293E+03    0.63369E+00   -0.24976E+00 18224   0.776E+00    0.525E+01
DAV:  12    -0.521591969838E+03    0.14066E+00   -0.12412E+00 18280   0.109E+01    0.252E+01
DAV:  13    -0.521629971806E+03   -0.38002E-01   -0.60707E-01 18544   0.445E+00    0.333E+01
DAV:  14    -0.521625023342E+03    0.49485E-02   -0.72672E-02 20560   0.249E+00    0.200E+01
DAV:  15    -0.521622630814E+03    0.23925E-02   -0.34789E-02 19712   0.117E+00    0.956E+00
DAV:  16    -0.521621638016E+03    0.99280E-03   -0.15905E-02 20952   0.881E-01    0.117E+00
DAV:  17    -0.521620386555E+03    0.12515E-02   -0.66370E-03 20160   0.569E-01    0.274E+00
DAV:  18    -0.521620301873E+03    0.84682E-04   -0.73190E-03 20448   0.379E-01    0.264E+00
DAV:  19    -0.521620290659E+03    0.11214E-04   -0.17456E-03 18856   0.204E-01    0.115E+00
DAV:  20    -0.521620228472E+03    0.62187E-04   -0.31224E-04 19696   0.899E-02    0.890E-01
DAV:  21    -0.521620218015E+03    0.10457E-04   -0.19376E-04 19520   0.796E-02    0.218E-01
DAV:  22    -0.521620216400E+03    0.16152E-05   -0.48796E-05 11656   0.373E-02
   1 F= -.52162022E+03 E0= -.52162022E+03  d E =-.121320E-37  mag=    14.0000
  in kB      47.14620    46.88958    47.00377     0.00000     0.00000    -0.00819
  external pressure =       47.01 kB  Pullay stress =        0.00 kB

GdAlO3 at 5 GPa, as DFT relaxed it:
Pnma; a 5.237, b 7.370, c 5.206, α 90.0, β 90.0, γ 90.0
Gd 4c 0.965 0.750 0.508
Al 4a 0.000 0.500 0.000
O 8d 0.283 0.462 0.217
O 4c 0.488 0.250 0.572
Gd has 8 O at 2.28–2.61 Å; Al has 6 O at 1.88–1.89 Å.

VASP's OSZICAR for GdAlO3 at 5 GPa, and the stress from its OUTCAR, to which the script adds a correction for the finite basis (the Pulay stress):
       N       E                     dE             d eps       ncg     rms          rms(c)
DAV:   1     0.273877502676E+04    0.27388E+04   -0.67457E+04 10216   0.237E+03
DAV:   2     0.534309547467E+03   -0.22045E+04   -0.18737E+04  9152   0.826E+02
DAV:   3    -0.236191849645E+03   -0.77050E+03   -0.65211E+03 12040   0.365E+02
DAV:   4    -0.370772229533E+03   -0.13458E+03   -0.12934E+03 11968   0.166E+02
DAV:   5    -0.378269923764E+03   -0.74977E+01   -0.73483E+01 14520   0.497E+01
DAV:   6    -0.378598210806E+03   -0.32829E+00   -0.32657E+00 15688   0.101E+01    0.123E+02
DAV:   7    -0.330568594717E+03    0.48030E+02   -0.48972E+01 13992   0.431E+01    0.794E+01
DAV:   8    -0.330175595888E+03    0.39300E+00   -0.14237E+01 15248   0.270E+01    0.102E+02
DAV:   9    -0.330607063953E+03   -0.43147E+00   -0.20876E+00 14400   0.121E+01    0.148E+02
DAV:  10    -0.329927793920E+03    0.67927E+00   -0.74158E+00 14040   0.367E+01    0.902E+01
DAV:  11    -0.330274403106E+03   -0.34661E+00   -0.30563E+00 12960   0.799E+00    0.971E+01
DAV:  12    -0.330298826879E+03   -0.24424E-01   -0.17515E-01 15632   0.211E+00    0.935E+01
DAV:  13    -0.330246612375E+03    0.52215E-01   -0.83897E-02 13480   0.393E+00    0.580E+01
DAV:  14    -0.330224427872E+03    0.22185E-01   -0.75027E-02 15864   0.249E+00    0.401E+01
DAV:  15    -0.330222018019E+03    0.24099E-02   -0.17212E-02 15656   0.990E-01    0.278E+01
DAV:  16    -0.330217034070E+03    0.49839E-02   -0.55312E-03 15832   0.106E+00    0.187E+01
DAV:  17    -0.330215371450E+03    0.16626E-02   -0.13702E-02 13856   0.197E+00    0.523E+00
DAV:  18    -0.330216066858E+03   -0.69541E-03   -0.71039E-03 13112   0.538E-01    0.305E+00
DAV:  19    -0.330216124881E+03   -0.58023E-04   -0.12088E-03 16232   0.371E-01    0.216E+00
DAV:  20    -0.330216094753E+03    0.30128E-04   -0.43522E-04 14112   0.235E-01    0.108E+00
DAV:  21    -0.330216096475E+03   -0.17217E-05   -0.18854E-04 14920   0.103E-01    0.299E-01
DAV:  22    -0.330216099953E+03   -0.34785E-05   -0.39452E-05  9208   0.467E-02
   1 F= -.33021610E+03 E0= -.33021610E+03  d E =-.371839E-26  mag=    28.0000
  in kB      40.71500    41.06652    40.75693     0.00000     0.00000     0.00000
  external pressure =       40.85 kB  Pullay stress =        0.00 kB

Al2O3 at 5 GPa, as DFT relaxed it:
R-3c; a 4.722, b 4.722, c 12.879, α 90.0, β 90.0, γ 120.0
Al 12c 0.667 0.333 0.482
O 18e 0.693 0.000 0.250
Al has 6 O at 1.84–1.95 Å.

VASP's OSZICAR for Al2O3 at 5 GPa, and the stress from its OUTCAR, to which the script adds a correction for the finite basis (the Pulay stress):
       N       E                     dE             d eps       ncg     rms          rms(c)
DAV:   1    -0.951017924435E+02   -0.95102E+02   -0.14269E+00 13568   0.103E+01    0.207E+00
DAV:   2    -0.950835752861E+02    0.18217E-01   -0.92928E-02 17352   0.314E+00    0.211E+00
DAV:   3    -0.950818120509E+02    0.17632E-02   -0.15159E-02 17304   0.879E-01    0.113E+00
DAV:   4    -0.950826041144E+02   -0.79206E-03   -0.25717E-03 16704   0.681E-01    0.430E-01
DAV:   5    -0.950825560927E+02    0.48022E-04   -0.88997E-04 16976   0.227E-01    0.243E-02
DAV:   6    -0.950825616361E+02   -0.55434E-05   -0.72773E-05 16952   0.715E-02    0.252E-02
DAV:   7    -0.950825779604E+02   -0.16324E-04   -0.28493E-06 10216   0.272E-02    0.534E-03
DAV:   8    -0.950825741973E+02    0.37630E-05   -0.12934E-06  8200   0.987E-03    0.216E-03
DAV:   9    -0.950825745828E+02   -0.38543E-06   -0.30222E-07  8184   0.891E-03
   1 F= -.95082575E+02 E0= -.95082575E+02  d E =-.192205E-20
  in kB      48.05935    48.05935    47.83698    -0.00000    -0.00000     0.00000
  external pressure =       47.99 kB  Pullay stress =        0.00 kB

KAlO2 at 5 GPa, as DFT relaxed it:
Pbca; a 5.258, b 10.575, c 15.231, α 90.0, β 90.0, γ 90.0
K 8c 0.257 0.518 0.563
K 8c 0.305 0.761 0.685
Al 8c 0.760 0.507 0.689
Al 8c 0.790 0.763 0.564
O 8c 0.055 0.979 0.718
O 8c 0.314 0.661 0.847
O 8c 0.088 0.793 0.518
O 8c 0.164 0.905 0.898
K has 6 or 8 O at 2.59–3.11 Å; Al has 4 O at 1.74–1.75 Å.

VASP's OSZICAR for KAlO2 at 5 GPa, and the stress from its OUTCAR, to which the script adds a correction for the finite basis (the Pulay stress):
       N       E                     dE             d eps       ncg     rms          rms(c)
DAV:   1    -0.604144286744E+03   -0.60414E+03   -0.11555E+01  8115   0.126E+01    0.757E+00
DAV:   2    -0.604115983026E+03    0.28304E-01   -0.68046E-01 11295   0.360E+00    0.566E+00
DAV:   3    -0.604105046350E+03    0.10937E-01   -0.11276E-01 10860   0.104E+00    0.382E+00
DAV:   4    -0.604094880744E+03    0.10166E-01   -0.21125E-02 10185   0.682E-01    0.139E+00
DAV:   5    -0.604096871488E+03   -0.19907E-02   -0.26701E-03  9975   0.232E-01    0.452E-01
DAV:   6    -0.604095988706E+03    0.88278E-03   -0.31390E-04 10275   0.601E-02    0.196E-01
DAV:   7    -0.604096579168E+03   -0.59046E-03   -0.60316E-04  9015   0.615E-02    0.202E-01
DAV:   8    -0.604096624303E+03   -0.45135E-04   -0.19613E-05  5835   0.236E-02    0.224E-01
DAV:   9    -0.604096495413E+03    0.12889E-03   -0.90677E-06  4800   0.162E-02    0.154E-01
DAV:  10    -0.604096255836E+03    0.23958E-03   -0.86089E-06  4755   0.127E-02    0.237E-02
DAV:  11    -0.604096250806E+03    0.50302E-05   -0.44534E-06  4455   0.123E-02
   1 F= -.60409625E+03 E0= -.60409625E+03  d E =-.169589E-13
  in kB      49.14613    48.74539    48.34693    -0.00000     0.00000     0.00000
  external pressure =       48.75 kB  Pullay stress =        0.00 kB
